# Phonons of Na3LiSn2O6 in DFT: Na2Li3In2Cu3Ag2Sn4S2O12

Calculated with VASP (r²SCAN+rVV10) and phonopy.

## The displacements

| Run | Atom | Displacement (Å) | Energy above the undisplaced cell (meV) | Restoring force over displacement (eV/Å²) | Electronic steps |
| --- | --- | --- | --- | --- | --- |
| 1 | Li 1 | −0.0063 0.0165 −0.0094 | 0.52 | 2.729 | 12 |
| 2 | Li 1 | −0.0200 0.0000 −0.0000 | 0.40 | 2.854 | 12 |
| 3 | O 9 | −0.0200 0.0000 −0.0000 | 2.40 | 13.079 | 14 |
| 4 | O 9 | −0.0064 0.0000 0.0190 | 2.69 | 13.423 | 15 |
| 5 | O 9 | −0.0063 0.0165 −0.0094 | 2.71 | 13.611 | 13 |
| 6 | O 17 | −0.0063 0.0165 −0.0094 | 2.91 | 15.112 | 12 |
| 7 | O 17 | −0.0200 0.0000 −0.0000 | 1.40 | 9.075 | 13 |
| 8 | Na 57 | −0.0063 0.0165 −0.0094 | 1.02 | 5.099 | 13 |
| 9 | Na 57 | −0.0200 0.0000 −0.0000 | 0.66 | 3.876 | 15 |
| 10 | Na 73 | −0.0063 0.0165 −0.0094 | 0.61 | 3.604 | 14 |
| 11 | Na 73 | −0.0200 0.0000 −0.0000 | 0.98 | 4.899 | 14 |
| 12 | Sn 81 | −0.0063 0.0165 −0.0094 | 5.49 | 27.653 | 16 |
| 13 | Sn 81 | −0.0200 0.0000 −0.0000 | 5.69 | 29.291 | 34 |
| 14 | O 9 | 0.0200 0.0000 0.0000 | 2.55 | 12.610 | 12 |
| 15 | O 9 | 0.0064 0.0000 −0.0190 | 2.41 | 13.056 | 18 |
| 16 | O 9 | 0.0063 −0.0165 0.0094 | 2.76 | 14.560 | 12 |
| 17 | O 17 | 0.0063 −0.0165 0.0094 | 2.79 | 14.147 | 16 |
| 18 | O 17 | 0.0200 0.0000 0.0000 | 2.04 | 9.056 | 12 |
| 19 | Na 57 | 0.0063 −0.0165 0.0094 | 0.98 | 4.970 | 19 |
| 20 | Sn 81 | 0.0063 −0.0165 0.0094 | 5.47 | 27.780 | 14 |
| 21 | Li 1 | 0.0063 −0.0165 0.0094 | 0.52 | 2.788 | 12 |
| 22 | Li 1 | 0.0200 0.0000 0.0000 | 0.45 | 2.833 | 11 |
| 23 | Na 57 | 0.0200 0.0000 0.0000 | 0.67 | 3.879 | 12 |
| 24 | Na 73 | 0.0063 −0.0165 0.0094 | 0.60 | 3.600 | 12 |
| 25 | Na 73 | 0.0200 0.0000 0.0000 | 0.97 | 4.895 | 13 |
| 26 | Sn 81 | 0.0200 0.0000 0.0000 | 5.79 | 29.312 | 12 |

## The run that the report quotes

```
DAV:   6    -0.971682628542E+03   -0.14337E-03   -0.37493E-03  1472   0.830E-01    0.239E-01
DAV:   7    -0.971683105473E+03   -0.47693E-03   -0.87044E-04  1584   0.443E-01    0.446E-02
DAV:   8    -0.971683196053E+03   -0.90581E-04   -0.42999E-04  1568   0.228E-01    0.361E-02
DAV:   9    -0.971683238101E+03   -0.42047E-04   -0.55689E-05  1120   0.745E-02    0.261E-02
DAV:  10    -0.971683281160E+03   -0.43059E-04   -0.31766E-06   704   0.476E-02    0.188E-02
DAV:  11    -0.971683308463E+03   -0.27303E-04   -0.30759E-06   704   0.305E-02    0.596E-03
DAV:  12    -0.971683309071E+03   -0.60830E-06   -0.39539E-06   680   0.269E-02
   1 F= -.97168331E+03 E0= -.97168331E+03  d E =-.104233E-17
```

```
  FREE ENERGIE OF THE ION-ELECTRON SYSTEM (eV)
  ---------------------------------------------------
  free  energy   TOTEN  =      -971.68330907 eV

  energy  without entropy=     -971.68330907  energy(sigma->0) =     -971.68330907
 POSITION                                       TOTAL-FORCE (eV/Angst)
 -----------------------------------------------------------------------------------
     -0.89991      0.00000      2.67908         0.022011      0.020676      0.003200
     -1.80451      4.68232     -2.68037         0.000053     -0.000098      0.000093
     -2.69974      0.00000      8.03723         0.000317      0.000518      0.000277
     -3.60434      4.68232      2.67778         0.005015     -0.000002      0.000568
     -9.01320      4.68232      2.67518        -0.015132     -0.000033     -0.006574
     -6.30877      0.00000      2.67648         0.022616     -0.021082      0.003326
     -7.21337      4.68232     -2.68297        -0.000933      0.000029     -0.000984
     -8.10860      0.00000      8.03463         0.000294     -0.000637      0.000346
    -10.87378      7.71384     -3.82156         0.000490      0.002216      0.000822
    -11.76901      3.03152      6.89604        -0.005622     -0.005384      0.005320
    -12.67361      7.71384      1.53659        -0.004217     -0.003681     -0.002997
     -9.96918      3.03152      1.53789         0.057734     -0.034987      0.021362
     -4.56032      3.03152      1.54049        -0.025746     -0.007735     -0.000543
     -5.46492      7.71384     -3.81896        -0.007988     -0.009427     -0.002001
     -6.36015      3.03152      6.89864        -0.005706     -0.006422     -0.006873
     -7.26475      7.71384      1.53919        -0.003394     -0.009673     -0.001568
     -8.20925      0.00000      3.80200         0.050687     -0.021669      0.032777
     -9.11385      4.68232     -1.55745        -0.009807      0.002014     -0.001139
    -10.00908      0.00000      9.16015        -0.009957      0.002575      0.006072
    -10.91368      4.68232      3.80070        -0.010749      0.019339      0.003905
     -5.50482      4.68232      3.80330        -0.017403     -0.008274     -0.002010
     -2.80039      0.00000      3.80460        -0.022117     -0.004266     -0.000283
     -3.70499      4.68232     -1.55485        -0.011616     -0.002855      0.000484
     -4.60022      0.00000      9.16275        -0.012069     -0.002372     -0.003741
    -10.76165      1.65079      3.81117         0.104230      0.010743     -0.050366
    -11.66625      6.33311     -1.54828         0.004415      0.013337      0.000922
    -12.56148      1.65079      9.16932         0.009013      0.004834      0.003527
    -13.46608      6.33311      3.80987         0.000023      0.009405      0.002607
     -8.05722      6.33311      3.81247         0.008478      0.000182      0.000832
     -5.35279      1.65079      3.81377        -0.020640      0.007852     -0.004670
     -6.25739      6.33311     -1.54568         0.002753      0.004164      0.003504
     -7.15262      1.65079      9.17192         0.002142      0.006728      0.000935
     -7.26475      1.65079      1.53919         0.108092      0.002279     -0.063478
    -11.76901      6.33311      6.89604        -0.005678      0.008149      0.000014
     -9.06458      1.65079      6.89734         0.000867      0.007414      0.000078
     -9.96918      6.33311      1.53789        -0.000093      0.012424     -0.002644
     -4.56032      6.33311      1.54049        -0.008654      0.002964     -0.001060
     -1.85590      1.65079      1.54179        -0.029198      0.004561     -0.008499
     -6.36015      6.33311      6.89864        -0.004262     -0.001182     -0.002812
     -3.65572      1.65079      6.89994        -0.006407      0.005799     -0.002232
     -9.81715      0.00000      1.54836         0.071771      0.020115      0.030460
    -14.32141      4.68232      6.90521         0.009535      0.002820     -0.000073
    -11.61698      0.00000      6.90651         0.011474     -0.002424      0.005693
    -12.52158      4.68232      1.54706         0.003941      0.008683     -0.002794
     -7.11272      4.68232      1.54966         0.010741     -0.018803      0.003444
     -4.40829      0.00000      1.55096        -0.000589      0.004456     -0.000830
     -8.91255      4.68232      6.90781         0.011692     -0.002083     -0.001460
     -6.20812      0.00000      6.90911         0.009193      0.002490     -0.004392
    -14.37068      7.71384     -1.54958         0.008846     -0.015054      0.004697
    -11.66625      3.03152     -1.54828         0.002821     -0.006543     -0.003720
    -16.17051      7.71384      3.80857         0.003908     -0.008930      0.000645
    -13.46608      3.03152      3.80987        -0.017619     -0.004676      0.002893
     -8.05722      3.03152      3.81247         0.066751      0.025717      0.027376
     -8.96182      7.71384     -1.54698         0.000236     -0.002866      0.002201
     -6.25739      3.03152     -1.54568         0.003042     -0.007267      0.008431
    -10.76165      7.71384      3.81117         0.005015     -0.003013      0.001662
     -9.91312      3.21248      5.35426        -0.010691     -0.007022     -0.008387
    -10.81772      7.89480     -0.00520         0.001419     -0.003187      0.003395
     -8.11329      3.21248     -0.00390        -0.010877      0.007623     -0.008393
    -12.61754      7.89480      5.35296         0.001710     -0.002276     -0.001550
     -7.20869      7.89480      5.35555         0.001348      0.003837      0.003329
     -4.50426      3.21248      5.35685         0.003987      0.001089      0.001586
     -5.40886      7.89480     -0.00260         0.001713      0.002834     -0.001459
     -2.70443      3.21248     -0.00130         0.003981     -0.000352      0.001477
    -13.52215      6.15215     -0.00650         0.000145     -0.001037      0.000536
    -10.81772      1.46984     -0.00520         0.005043      0.001523      0.018649
    -15.32197      6.15215      5.35166         0.000168      0.000335      0.000547
    -12.61755      1.46984      5.35296         0.007931      0.001150     -0.006627
     -7.20869      1.46984      5.35555         0.004917     -0.002117      0.018981
     -8.11329      6.15215     -0.00390        -0.001857     -0.000112     -0.000710
     -5.40886      1.46984     -0.00260         0.007999     -0.001717     -0.006725
     -9.91312      6.15215      5.35425        -0.001759     -0.000460     -0.000767
     -9.91312      0.00000      5.35425        -0.008549      0.009040     -0.010199
    -10.81772      4.68232     -0.00520         0.001240     -0.004628      0.004710
     -8.11329      0.00000     -0.00390        -0.008735     -0.008955     -0.010247
    -12.61754      4.68232      5.35296         0.002015     -0.002488     -0.002336
     -7.20869      4.68232      5.35555         0.001223      0.004691      0.004629
     -4.50426      0.00000      5.35685         0.002603     -0.001215      0.001504
     -5.40886      4.68232     -0.00260         0.002121      0.002547     -0.002348
     -2.70443      0.00000     -0.00130         0.002677      0.001196      0.001404
     -8.99320      1.56663      2.67519        -0.586240     -0.003155     -0.000487
     -9.91780      6.24895     -2.68427         0.003466     -0.006574     -0.000026
    -10.81303      1.56663      8.03333        -0.005872      0.000088     -0.009876
    -11.71763      6.24895      2.67388         0.003552     -0.013675      0.002292
     -6.30877      6.24895      2.67648         0.003480      0.014061      0.002533
     -3.60434      1.56663      2.67778         0.038305      0.000306     -0.002468
     -4.50894      6.24895     -2.68167         0.003882      0.006441     -0.000069
     -5.40417      1.56663      8.03593         0.004419      0.000081      0.004862
    -12.62223      7.79801     -2.68557        -0.040299      0.000198     -0.025074
    -13.51746      3.11569      8.03203         0.001007     -0.000790      0.000812
    -14.42206      7.79801      2.67258         0.000343     -0.000269     -0.001796
    -11.71763      3.11569      2.67388         0.097286     -0.075874      0.012410
     -6.30877      3.11569      2.67648         0.099498      0.078031      0.012575
     -7.21337      7.79801     -2.68297         0.007654     -0.000186      0.000834
     -8.10860      3.11569      8.03463         0.001160      0.000232      0.000744
     -9.01320      7.79801      2.67518        -0.004016     -0.000256      0.001004
 -----------------------------------------------------------------------------------
    total drift:                               -0.000164     -0.000923      0.000549
```

## Frequencies at the wave vectors that the supercell holds, in THz

(0.500, 0.500, 0.000): 2.87 3.30 3.76 4.30 5.08 5.11 5.23 5.32 5.94 6.14 6.69 6.88 7.48 7.82 8.17 8.46 8.63 8.77 8.97 9.02 10.02 10.75 11.81 12.23 12.88 13.56 13.57 14.22 14.35 15.21 15.36 16.41 16.73 16.92 18.18 18.63

(0.250, −0.250, 0.500): 2.88 3.50 3.72 4.18 4.37 5.44 5.51 5.80 6.19 6.81 6.90 7.03 7.42 7.47 8.15 8.34 8.63 8.77 9.10 9.33 9.75 10.95 11.09 12.15 12.94 13.32 14.06 14.21 14.24 15.06 15.78 16.20 16.54 17.62 17.76 18.00

(0.500, 0.000, 0.000): 3.02 3.40 4.09 4.71 4.91 5.07 5.28 6.06 6.12 6.18 6.56 7.31 7.31 7.85 7.87 8.18 8.42 8.86 9.07 9.37 9.66 10.70 11.49 12.37 12.99 13.44 13.67 14.26 14.76 15.30 15.63 16.15 16.78 16.84 18.02 18.45

(−0.250, −0.250, 0.500): 3.33 3.35 4.02 4.82 4.84 5.08 5.11 5.48 5.54 6.09 6.54 6.93 7.69 7.86 7.94 8.47 8.57 8.64 8.86 9.38 9.46 11.35 11.40 12.50 12.60 13.81 13.84 14.30 14.53 15.28 15.56 16.13 16.41 17.25 18.02 18.09

Further known sources of error: the electrons' incomplete convergence; the PAW files or their frozen cores; the phonons' missing dipole–dipole term.
